# A shear to the peak of the stress for S1: Os5Pd3

Its self-consistent runs, the preliminary ones and those for corrections included. Energies and band edges depend on the cutoff and k-points, and different programs and functionals share no zero
| Program | Functional | Cutoff (eV) | Cell | Å³/atom | k-points | Energy (eV) | Pressure (GPa) | Largest force (eV/Å) |
| --- | --- | --- | --- | --- | --- | --- | --- | --- |
| Our DFT code | r2scan+rvv10 | 500 | Os10Pd6 | 14.204 | 24 | −155852.35775 | −0.003 | 0.0011 |
| Our DFT code | r2scan+rvv10 | 500 | Os10Pd6 | 14.204 | 52 | −155852.38741 | −0.039 | 0.0482 |
| Our DFT code | r2scan+rvv10 | 500 | Os10Pd6 | 14.204 | 88 | −155852.38149 | −0.069 | 0.0005 |
| Our DFT code | r2scan+rvv10 | 500 | Os10Pd6 | 14.346 | 158 | −155852.33852 | −3.226 | 0.0007 |
| Our DFT code | r2scan+rvv10 | 500 | Os10Pd6 | 14.346 | 88 | −155852.33672 | −3.217 | 0.0010 |
| Our DFT code | r2scan+rvv10 | 500 | Os10Pd6 | 14.346 | 88 | −155852.34865 | −2.803 | 0.0008 |
| Our DFT code | r2scan+rvv10 | 500 | Os10Pd6 | 14.202 | 158 | −155852.38175 | 0.002 | 0.0004 |
| Our DFT code | r2scan+rvv10 | 500 | Os10Pd6 | 14.202 | 158 | −155852.38174 | 0.003 | 0.0009 |
| Our DFT code | r2scan+rvv10 | 500 | Os10Pd6 | 14.196 | 158 | −155852.39178 | 0.146 | 0.0003 |
| Our DFT code | r2scan+rvv10 | 500 | Os10Pd6 | 14.206 | 88 | −155852.39407 | −0.163 | 0.0019 |
| Our DFT code | r2scan+rvv10 | 500 | Os10Pd6 | 14.198 | 158 | −155852.39419 | −0.009 | 0.0005 |
| Our DFT code | r2scan+rvv10 | 500 | Os10Pd6 | 14.198 | 158 | −155852.39419 | 0.005 | 0.0009 |
| Our DFT code | r2scan+rvv10 | 500 | Os10Pd6 | 14.198 | 158 | −155852.39419 | −0.006 | 0.0007 |
| Our DFT code | r2scan+rvv10 | 500 | Os10Pd6 | 14.198 | 158 | −155852.39419 | −0.002 | 0.0008 |
| Our DFT code | r2scan+rvv10 | 500 | Os10Pd6 | 14.200 | 158 | −155852.35227 | 0.201 | 0.0004 |
| Our DFT code | r2scan+rvv10 | 500 | Os10Pd6 | 14.210 | 158 | −155852.35234 | −0.020 | 0.0002 |
| Our DFT code | r2scan+rvv10 | 500 | Os10Pd6 | 14.209 | 158 | −155852.35234 | 0.000 | 0.0003 |
| Our DFT code | r2scan+rvv10 | 500 | Os10Pd6 | 14.216 | 158 | −155852.30401 | 0.083 | 0.0004 |
| Our DFT code | r2scan+rvv10 | 500 | Os10Pd6 | 14.219 | 158 | −155852.30406 | 0.016 | 0.0007 |
| Our DFT code | r2scan+rvv10 | 500 | Os10Pd6 | 14.220 | 158 | −155852.30405 | −0.010 | 0.0020 |
| Our DFT code | r2scan+rvv10 | 500 | Os10Pd6 | 14.232 | 158 | −155852.39027 | −0.626 | 0.0035 |
| Our DFT code | r2scan+rvv10 | 500 | Os10Pd6 | 14.209 | 158 | −155852.39391 | −0.213 | 0.0042 |
| Our DFT code | r2scan+rvv10 | 500 | Os10Pd6 | 14.198 | 158 | −155852.39419 | −0.003 | 0.0015 |
| Our DFT code | r2scan+rvv10 | 500 | Os10Pd6 | 14.198 | 158 | −155852.39419 | 0.001 | 0.0016 |
| Our DFT code | r2scan+rvv10 | 500 | Os10Pd6 | 14.215 | 158 | −155852.33033 | −0.014 | 0.0002 |
| Our DFT code | r2scan+rvv10 | 500 | Os10Pd6 | 14.226 | 158 | −155852.39264 | −0.526 | 0.0008 |
| Our DFT code | r2scan+rvv10 | 500 | Os10Pd6 | 14.207 | 88 | −155852.39543 | −0.171 | 0.0032 |
| Our DFT code | r2scan+rvv10 | 500 | Os10Pd6 | 14.198 | 88 | −155852.39563 | −0.007 | 0.0012 |
| Our DFT code | r2scan+rvv10 | 500 | Os10Pd6 | 14.198 | 88 | −155852.39563 | −0.000 | 0.0012 |
